# Excerpts of the magnetic runs: NiH2BrN (part 4 of 4)

These runs are our DFT code's, and start from VASP's structure. Unless another functional is named they are based on r²SCAN, with a Hubbard U where the polymorph has one.

The nominal charges in NiH2BrN are Ni +2, H +1, Br -1 and N -3.

The order that is called the lowest from here on, polymorph S8
uddu in 100/010/001


Our DFT code, HSE06, polymorph S8, the lowest order, run in supercell 100/010/002
Crystal: 80 atoms, lattice volume = 1060.601 Å³
Magnetization: 0.0000 μB (256.0000 up, 256.0000 down)
Absolute magnetization: 18.4709 μB (∫|ρ↑−ρ↓|, with the PAW one-centre terms)
E sigma→0 (E₀):  -144652.823457 eV

Our DFT code, HSE06, polymorph S8, a rival (udduduud in 100/010/002), run in supercell 100/010/002
Crystal: 80 atoms, lattice volume = 1060.601 Å³
Magnetization: 0.0000 μB (256.0000 up, 256.0000 down)
Absolute magnetization: 18.5066 μB (∫|ρ↑−ρ↓|, with the PAW one-centre terms)
E sigma→0 (E₀):  -144652.817884 eV


No Monte Carlo for polymorph S8, as the fit doesn't determine the couplings: it misses an order that is left out by over two fifths of the rms energy
range of the orders' energies, a spin, over k_B (K): 498

The lowest order after its own relaxation in r²SCAN+U+D4, polymorph S8
state         atoms  volume (Å³ an atom)  space group  E (eV)        gap (eV)  moments (μB)
lowest order  40     13.302               P-1          -72444.94207  3.317     Ni -0.01,+0.01,+1.67,-1.67,+0.01,-0.01,-1.67,+1.67



Our DFT code, the lowest of the runs with spin–orbit coupling, polymorph S8. Fully relativistic potentials give this energy a zero of its own.
  R²SCAN+U gives a shell that isn't half full too little orbital moment, in an f shell by several times, so its orbital and total
  moments here are unreliable
Magnetization: |M| = 0.0000 μB,  M = (-0.0000, -0.0000, -0.0000) μB
E sigma→0 (E₀):  -72402.535214 eV
--- Hubbard shell moments (per corrected site; Tr N in electrons; μ in μ_B) ---
  shell 0 (Ni): Tr N=8.5053  μ_S=(-0.0067, -0.0007, +0.0046)  μ_L=(-0.0074, +0.0037, +0.0030)  μ=(-0.0140, +0.0030, +0.0076)
  shell 1 (Ni): Tr N=8.5053  μ_S=(+0.0067, +0.0007, -0.0045)  μ_L=(+0.0074, -0.0037, -0.0030)  μ=(+0.0140, -0.0030, -0.0075)
  shell 2 (Ni): Tr N=8.2431  μ_S=(+1.3964, +0.2596, -0.9910)  μ_L=(+0.0681, +0.0172, -0.0518)  μ=(+1.4645, +0.2767, -1.0428)
  shell 3 (Ni): Tr N=8.2431  μ_S=(-1.3964, -0.2596, +0.9910)  μ_L=(-0.0681, -0.0172, +0.0518)  μ=(-1.4645, -0.2767, +1.0428)
  shell 4 (Ni): Tr N=8.5154  μ_S=(+0.0109, +0.0013, -0.0077)  μ_L=(+0.0113, -0.0043, +0.0041)  μ=(+0.0221, -0.0030, -0.0036)
  (the other shells' lines are left out)

Our DFT code, high-frequency dielectric tensor by linear response in HSE06, polymorph S8, and the hybrid's share of exact exchange
  3.670   -0.050    0.105
 -0.050    4.162   -0.045
  0.105   -0.045    3.270
3 / trace = 3 / 11.102 = 0.27
Our DFT code warned that the k-mesh looks too coarse for this response.

On the structure relaxed in r2SCAN+EpsX+D4, polymorph S8 (40 atoms, P-1, 12.985 Å³ an atom). The gaps are between the points of a coarse k-mesh, and so are upper limits
method and order                E (eV)        gap (eV)  net moment (μB)  moments (μB)
r2SCAN+EpsX+D4, lowest order    -72433.34604  5.333     0.0              Ni -0.01,+0.01,+1.66,-1.66,+0.02,-0.02,-1.65,+1.65
r2SCAN+EpsX+D4, parallel spins  -72433.33491  5.284     8.0              Ni +0.02,+0.02,+1.66,+1.66,+0.02,+0.02,+1.65,+1.65
HSE06+D4, lowest order          -72332.15588  3.334     0.0              Ni -0.00,+0.00,+1.59,-1.59,+0.00,-0.00,-1.58,+1.58 Br -0.11,+0.08,-0.08,+0.11,+0.12,-0.09,+0.09,-0.12

The lowest order's own cell after that relaxation, and its moments over 0.3 μB, polymorph S8
a =   3.7717  -0.0803  -0.0404  (Å; length 3.773)
b =   0.0096  11.9628  -0.0545  (Å; length 11.963)
c =   1.3622   5.4103  11.4720  (Å; length 12.757)
element  fractional position   moment (μB)
Ni       0.3331 0.5694 0.9989  +1.66
Ni       0.6025 0.8987 0.5245  -1.66
Ni       0.1321 0.1776 0.5032  -1.65
Ni       0.8035 0.2904 0.0203  +1.65

Starting structure, polymorph S87, as r²SCAN+rVV10 relaxed it
atoms  volume (Å³ an atom)
10     12.732

Our DFT code, linear response in r²SCAN+U, polymorph S87, in a first state, with U in = Ni 4.0 eV, cell repeated 2×2×2
Crystal: 80 atoms, lattice volume = 1018.576 Å³
Ni (atom 6 and its equivalents): n₀ = 8.2619, χ₀ = -0.0879 eV⁻¹, χ = -0.0636 eV⁻¹, U = 4.338 eV

Our DFT code, linear response in r²SCAN+U, polymorph S87, in the lowest state of the search below, with U in = Ni 4.34 eV, cell repeated 2×2×2
Crystal: 80 atoms, lattice volume = 1018.576 Å³
Ni (atom 6 and its equivalents): n₀ = 8.2540, χ₀ = -0.0841 eV⁻¹, χ = -0.0617 eV⁻¹, U = 4.309 eV

U by element, polymorph S87. The U used comes from the state before the last search, as the mean over that element's sites, and the last column is how far it moves when recalculated in that search's lowest state
element  U used (eV)  from             change (eV)
Ni       4.34         linear response  -0.03

Occupation-matrix control in r²SCAN+U, polymorph S87, Ni with 8 electrons: 12 of 12 starts converged (the shell has 10 high-spin fillings), and the lowest 10 are listed
start                               above lowest (eV an ion)  gap (eV)  moments (μB)
↑ z2 xz yz x2-y2, ↓ z2 xz yz x2-y2  0.0000                    2.67      Ni +1.62,-1.62
↑ z2 xz yz x2-y2 xy, ↓ xz yz x2-y2  0.0163                    2.11      Ni +1.63,+1.63 Br +0.14,+0.14
↑ z2 xz yz x2-y2 xy, ↓ xz yz xy     0.0163                    2.12      Ni +1.63,+1.63 Br +0.14,+0.14
↑ z2 xz yz x2-y2 xy, ↓ z2 xz yz     0.0163                    2.11      Ni +1.63,+1.63 Br +0.14,+0.14
↑ z2 xz yz x2-y2 xy, ↓ z2 xz x2-y2  0.0163                    2.11      Ni +1.63,+1.63 Br +0.14,+0.14
↑ z2 xz yz x2-y2 xy, ↓ z2 xz xy     0.0163                    2.11      Ni +1.63,+1.63 Br +0.14,+0.14
↑ z2 xz yz x2-y2 xy, ↓ z2 yz x2-y2  0.0163                    2.11      Ni +1.63,+1.63 Br +0.14,+0.14
↑ z2 xz yz x2-y2 xy, ↓ xz x2-y2 xy  0.7195                    1.77      Ni +1.67,+1.67
↑ z2 xz yz x2-y2 xy, ↓ yz x2-y2 xy  0.7195                    1.77      Ni +1.67,+1.67
↑ z2 xz yz x2-y2 xy, ↓ z2 yz xy     0.7195                    1.77      Ni +1.67,+1.67

Our DFT code, U-ramping in r²SCAN+U, polymorph S87 (some columns)
ramp step   1: up U = 0.0000 eV  F+E_penalty+E_count = -18113.21218287 eV  (n_scf = 29, accepted)
ramp step   2: up U = 0.2500 eV  F+E_penalty+E_count = -18113.11314278 eV  (n_scf = 13, accepted)
ramp step   3: up U = 0.5000 eV  F+E_penalty+E_count = -18113.01672221 eV  (n_scf = 12, accepted)
ramp step   4: up U = 1.0000 eV  F+E_penalty+E_count = -18112.82985047 eV  (n_scf = 14, accepted)
ramp step   5: up U = 1.5000 eV  F+E_penalty+E_count = -18112.65050280 eV  (n_scf = 14, accepted)
ramp step   6: up U = 2.2500 eV  F+E_penalty+E_count = -18112.39471930 eV  (n_scf = 14, accepted)
ramp step   7: up U = 3.0000 eV  F+E_penalty+E_count = -18112.15389328 eV  (n_scf = 16, accepted)
ramp step   8: up U = 3.7500 eV  F+E_penalty+E_count = -18111.92718855 eV  (n_scf = 17, accepted)
ramp step   9: up U = 4.3400 eV  F+E_penalty+E_count = -18111.75831846 eV  (n_scf = 17, accepted)

The routes to the ground state at that U, polymorph S87. Each is named for its start, which the run is free to leave. The fillings tried have the nominal charge's count of electrons, or one within an electron of it. Where none of them beat the state that the search began with, an element's lowest filling is that state's
route                          E (eV)        gap (eV)  moments (μB)
lowest of all                  -18111.79095  2.669     Ni +1.62,-1.62
each element's lowest filling  -18111.75832  2.112     Ni +1.63,+1.63 Br +0.14,+0.14
Our code's search              -18111.79095  2.669     Ni +1.62,-1.62
U-ramping                      -18111.75832  2.114     Ni +1.63,+1.63 Br +0.14,+0.14

Unlike fillings after relaxation of the cell and atoms in r²SCAN+U+D4, polymorph S87. The spin orders are calculated on filling 1
state      atoms  volume (Å³ an atom)  space group  E (eV)        gap (eV)  moments (μB)
filling 1  10     13.251               Pmma         -18112.51685  1.965     Ni +1.65,+1.65 Br +0.13,+0.13
filling 2  10     13.587               P2_1/m       -18110.89064  2.589     Ni -0.00,-0.00

The same in HSE06+D4, polymorph S87
state      E (eV)        gap (eV)  moments (μB)
filling 1  -18083.24316  2.285     Ni +1.61,+1.61 Br +0.17,+0.17
filling 2  -18082.67765  3.176     Ni -0.03,+0.03

The primitive cell to which the supercells and wavevectors below refer, and its spins, polymorph S87
a =   0.0002   3.8255   0.0013  (Å; length 3.826)
b =  -0.0008   0.0020   5.8009  (Å; length 5.801)
c =   5.9713   0.0003  -0.0008  (Å; length 5.971)
element  fractional position   moment (μB)
Ni       0.9996 0.4996 0.0019  +1.65
Ni       0.0020 0.5003 0.5020  +1.65

Collinear spin orders in r²SCAN+U, polymorph S87: the lowest 14 of 18, each against parallel spins in its own supercell (rows of the matrix on the primitive cell)
supercell    spins     above parallel (meV a primitive cell)  gap (eV)
200/010/001  uddu      -34.298                                3.21
110/020/001  uddu      -33.189                                3.25
100/020/001  uddu      -24.772                                2.86
100/030/001  ududdu    -24.155                                2.81
300/010/001  uuduud    -24.153                                2.62
100/010/001  ud        -22.925                                2.74
102/012/004  uududdud  -20.824                                2.83
100/011/002  uudd      -17.618                                2.81
100/010/002  uudd      -16.731                                2.73
100/010/002  uuud      -14.185                                2.39
101/010/002  uudd      -9.771                                 2.53
101/011/002  uudd      -8.221                                 2.50
300/010/001  uuuddd    -4.311                                 2.65
100/020/001  uudd      -1.649                                 2.00

The order that is called the lowest from here on, polymorph S87
uddu in 200/010/001

Heisenberg fit, E = −Σ J s·s′ over pairs of unit spins within 7.0 Å, polymorph S87: 18 orders, rms energy 18.366 meV, rms miss of an order that is left out 3.205 meV
pair   distance (Å)  pairs a cell  J (meV)  error (meV)
Ni–Ni  2.99–2.99     2             1.948    0.385
Ni–Ni  3.83–3.83     2             0.246    0.332
Ni–Ni  4.85–4.86     4             -4.020   0.198
Ni–Ni  5.80–5.80     2             0.018    0.309
Ni–Ni  5.97–5.97     2             -0.086   0.347
Ni–Ni  6.52–6.53     4             -0.073   0.178
Ni–Ni  6.95–6.95     4             -0.174   0.143

Our DFT code, HSE06, polymorph S87, the lowest order, run in supercell 200/010/001
Crystal: 20 atoms, lattice volume = 265.020 Å³
Magnetization: 0.0000 μB (64.0000 up, 64.0000 down)
Absolute magnetization: 7.6724 μB (∫|ρ↑−ρ↓|, with the PAW one-centre terms)
E sigma→0 (E₀):  -36163.691987 eV

Our DFT code, HSE06, polymorph S87, a rival (ud in 100/010/001), run in supercell 200/010/001
Crystal: 20 atoms, lattice volume = 265.020 Å³
Magnetization: 0.0000 μB (64.0000 up, 64.0000 down)
Absolute magnetization: 7.5634 μB (∫|ρ↑−ρ↓|, with the PAW one-centre terms)
E sigma→0 (E₀):  -36163.660864 eV

That rival above the lowest order, polymorph S87. It is the closest among the orders that fit one supercell with the lowest, kept their moments before the hybrid and differ from it in the fitted pairs' alignments. The hybrid's difference is rounded to a hundredth of a meV
functional  meV a primitive cell
r²SCAN+U    11.373
HSE06       15.560
other orders that lie below that rival in r²SCAN+U and weren't run in HSE06: 4, the nearest within 1.109 meV of the lowest

Classical Monte Carlo on the fitted couplings, without anisotropy, polymorph S87. The order parameter m is the root of the spins' share in their strongest wavevector, and the other columns are the largest cell's. χ is from the net moment's mean square with nothing subtracted, so in a cell with a net moment it grows with the cell
T (K)  m, 384 spins  m, 1536 spins  m, 3200 spins  C (k_B a spin)  χ (μB/T a spin)  net moment / saturation  wavevector
13     0.880         0.896          0.899          1.20            0.00348          0.004                    0.5 0 0
17.3   0.837         0.862          0.859          0.93            0.00335          0.005                    0.5 0 0
21.4   0.789         0.816          0.820          1.04            0.00359          0.006                    0.5 0 0
28.4   0.688         0.743          0.756          1.27            0.00361          0.007                    0.5 0 0
37.7   0.592         0.630          0.629          1.49            0.004            0.008                    0.5 0 0
50     0.404         0.354          0.317          2.44            0.00397          0.009                    0.5 0 0
61.8   0.267         0.151          0.110          0.78            0.00468          0.011                    0.5 0.1 0
77     0.195         0.108          0.081          0.38            0.00435          0.012                    0.5 0.1 0
102    0.165         0.092          0.067          0.15            0.0034           0.012                    0.438 0.8 0.1

Peaks in that Monte Carlo, polymorph S87
spins  peak of m's variance (K)  maximum of smoothed C (K)  its height (k_B a spin)
384    37.44                     50                         1.79
1536   44.79                     50                         1.91
3200   41.36                     50                         2.18
peak of m's variance for 8 sets of couplings drawn from the fit's errors, each cooled through half as many temperatures, 384 spins (K): 21.97, 51.61, 11.74, 30.94, 43.49, 13.61, 50.4, 40.35
their standard deviation (K): 15.89
m at the lowest temperature (1.68 K), from the smallest cell to the largest: 0.985, 0.988, 0.988
the largest cell's strongest wavevector at the 50 temperatures below the peak: 0.5 0 0 at 50
its highest m there: 0.988

The lowest order after its own relaxation in r²SCAN+U+D4, polymorph S87. A supercell has its own k-mesh, so this energy doesn't compare with the primitive cell's
state         atoms  volume (Å³ an atom)  space group  E (eV)        gap (eV)  moments (μB)
lowest order  20     13.265               Pmma         -36225.10369  3.219     Ni +1.64,-1.64,-1.64,+1.64



Our DFT code, the lowest of the runs with spin–orbit coupling, polymorph S87. Fully relativistic potentials give this energy a zero of its own.
  R²SCAN+U gives a shell that isn't half full too little orbital moment, in an f shell by several times, so its orbital and total
  moments here are unreliable
Magnetization: |M| = 0.0000 μB,  M = (+0.0000, -0.0000, +0.0000) μB
E sigma→0 (E₀):  -36203.856887 eV
--- Hubbard shell moments (per corrected site; Tr N in electrons; μ in μ_B) ---
  shell 0 (Ni): Tr N=8.2465  μ_S=(+1.6961, -0.0000, +0.0009)  μ_L=(+0.0919, +0.0000, +0.0079)  μ=(+1.7880, +0.0000, +0.0087)
  shell 1 (Ni): Tr N=8.2467  μ_S=(-1.6960, -0.0000, +0.0009)  μ_L=(-0.0919, +0.0000, +0.0079)  μ=(-1.7878, +0.0000, +0.0087)
  shell 2 (Ni): Tr N=8.2465  μ_S=(-1.6961, +0.0000, -0.0009)  μ_L=(-0.0919, -0.0000, -0.0079)  μ=(-1.7880, -0.0000, -0.0087)
  shell 3 (Ni): Tr N=8.2467  μ_S=(+1.6960, +0.0000, -0.0009)  μ_L=(+0.0919, -0.0000, -0.0079)  μ=(+1.7878, -0.0000, -0.0087)



Our DFT code, high-frequency dielectric tensor by linear response in HSE06, polymorph S87, and the hybrid's share of exact exchange
  3.916   -0.000   -0.000
 -0.000    3.918   -0.001
 -0.000   -0.001    3.240
3 / trace = 3 / 11.074 = 0.271
Our DFT code warned that the k-mesh looks too coarse for this response.

On the structure relaxed in r2SCAN+EpsX+D4, polymorph S87 (20 atoms, Pmma, 13.17 Å³ an atom). The gaps are between the points of a coarse k-mesh, and so are upper limits
method and order                E (eV)        gap (eV)  net moment (μB)  moments (μB)
r2SCAN+EpsX+D4, lowest order    -36218.13654  5.409     0.0              Ni +1.66,-1.66,-1.66,+1.66
r2SCAN+EpsX+D4, parallel spins  -36218.07138  4.203     8.0              Ni +1.67,+1.67,+1.67,+1.67 Br +0.14,+0.14,+0.14,+0.14
HSE06+D4, lowest order          -36166.6289   3.389     0.0              Ni +1.59,-1.59,-1.59,+1.59

The lowest order's own cell after that relaxation, and its moments over 0.3 μB, polymorph S87
a =  -0.0003   0.0005   5.7662  (Å; length 5.766)
b =   5.9708   0.0001  -0.0002  (Å; length 5.971)
c =   0.0001   7.6503   0.0006  (Å; length 7.650)
element  fractional position   moment (μB)
Ni       0.4997 0.0018 0.5000  +1.66
Ni       0.5002 0.5018 0.0009  -1.66
Ni       0.4997 0.0018 1.0000  -1.66
Ni       0.5002 0.5018 0.5009  +1.66

Starting structure, polymorph S9, as r²SCAN+rVV10 relaxed it
atoms  volume (Å³ an atom)
40     12.608

Our DFT code, linear response in r²SCAN+U, polymorph S9, in a first state, with U in = Ni 4.0 eV, cell repeated 2×1×1
Crystal: 80 atoms, lattice volume = 1008.614 Å³
Ni (atom 24 and its equivalents): n₀ = 8.6498, χ₀ = -0.1686 eV⁻¹, χ = -0.0737 eV⁻¹, U = 7.631 eV
Ni (atom 25 and its equivalents): n₀ = 8.6469, χ₀ = -0.1805 eV⁻¹, χ = -0.0768 eV⁻¹, U = 7.470 eV
Ni (atom 26 and its equivalents): n₀ = 8.3153, χ₀ = -0.1062 eV⁻¹, χ = -0.0745 eV⁻¹, U = 4.006 eV
Ni (atom 27 and its equivalents): n₀ = 8.3145, χ₀ = -0.1063 eV⁻¹, χ = -0.0746 eV⁻¹, U = 3.995 eV
Ni (atom 28 and its equivalents): n₀ = 8.6454, χ₀ = -0.1801 eV⁻¹, χ = -0.0768 eV⁻¹, U = 7.464 eV
Ni (atom 29 and its equivalents): n₀ = 8.6501, χ₀ = -0.1686 eV⁻¹, χ = -0.0737 eV⁻¹, U = 7.634 eV
Ni (atom 30 and its equivalents): n₀ = 8.3153, χ₀ = -0.1065 eV⁻¹, χ = -0.0747 eV⁻¹, U = 3.996 eV
Ni (atom 31 and its equivalents): n₀ = 8.3157, χ₀ = -0.1066 eV⁻¹, χ = -0.0747 eV⁻¹, U = 4.006 eV

Our DFT code, linear response in r²SCAN+U, polymorph S9, in the lowest state of the search below, with U in = Ni 5.78 eV, cell repeated 2×1×1
Crystal: 80 atoms, lattice volume = 1008.614 Å³
Ni (atom 24 and its equivalents): n₀ = 8.6115, χ₀ = -0.1556 eV⁻¹, χ = -0.0735 eV⁻¹, U = 7.178 eV
Ni (atom 25 and its equivalents): n₀ = 8.5800, χ₀ = -0.1605 eV⁻¹, χ = -0.0781 eV⁻¹, U = 6.576 eV
Ni (atom 26 and its equivalents): n₀ = 8.2646, χ₀ = -0.0839 eV⁻¹, χ = -0.0626 eV⁻¹, U = 4.055 eV
Ni (atom 27 and its equivalents): n₀ = 8.2632, χ₀ = -0.0837 eV⁻¹, χ = -0.0626 eV⁻¹, U = 4.043 eV
Ni (atom 28 and its equivalents): n₀ = 8.5747, χ₀ = -0.1597 eV⁻¹, χ = -0.0783 eV⁻¹, U = 6.502 eV
Ni (atom 29 and its equivalents): n₀ = 8.6096, χ₀ = -0.1553 eV⁻¹, χ = -0.0737 eV⁻¹, U = 7.125 eV
Ni (atom 30 and its equivalents): n₀ = 8.2638, χ₀ = -0.0839 eV⁻¹, χ = -0.0626 eV⁻¹, U = 4.047 eV
Ni (atom 31 and its equivalents): n₀ = 8.2649, χ₀ = -0.0842 eV⁻¹, χ = -0.0628 eV⁻¹, U = 4.058 eV



Occupation-matrix control in r²SCAN+U, polymorph S9, Ni with 8 electrons: 12 of 12 starts converged (the shell has 10 high-spin fillings), and the lowest 10 are listed. Heights are counted from the state that the search began with, which lies below them all
start                               above lowest (eV an ion)  gap (eV)  moments (μB)
↑ z2 xz yz x2-y2 xy, ↓ xz yz xy     0.1993                    0.92      Ni |m| 1.56 to 1.66
↑ z2 xz yz x2-y2 xy, ↓ z2 xz xy     0.1993                    0.92      Ni |m| 1.56 to 1.66
↑ z2 xz yz x2-y2 xy, ↓ z2 yz xy     0.1993                    0.92      Ni |m| 1.56 to 1.66
↑ z2 xz yz x2-y2 xy, ↓ xz yz x2-y2  0.1993                    0.92      Ni |m| 1.56 to 1.66
↑ z2 xz yz x2-y2 xy, ↓ xz x2-y2 xy  0.1993                    0.92      Ni |m| 1.56 to 1.66
↑ z2 xz yz x2-y2 xy, ↓ yz x2-y2 xy  0.1993                    0.91      Ni |m| 1.56 to 1.66
↑ z2 xz yz x2-y2 xy, ↓ z2 xz x2-y2  0.1993                    0.92      Ni |m| 1.56 to 1.66
↑ z2 xz yz x2-y2 xy, ↓ z2 yz x2-y2  0.1993                    0.92      Ni |m| 1.56 to 1.66
↑ z2 xz yz x2-y2 xy, ↓ z2 x2-y2 xy  0.1993                    0.92      Ni |m| 1.56 to 1.66
↑ z2 xz yz x2-y2 xy, ↓ z2 xz yz     0.5659                    1.25      Ni |m| 1.48 to 1.66 Br |m| 0.09 to 0.12

Our DFT code, U-ramping in r²SCAN+U, polymorph S9 (some columns)
ramp step   1: up U = 0.0000 eV  F+E_penalty+E_count = -72453.22671902 eV  (n_scf = 29, accepted)
ramp step   2: up U = 0.2500 eV  F+E_penalty+E_count = -72452.66093614 eV  (n_scf = 16, accepted)
ramp step   3: up U = 0.5000 eV  F+E_penalty+E_count = -72452.10253402 eV  (n_scf = 17, accepted)
ramp step   4: up U = 1.0000 eV  F+E_penalty+E_count = -72451.00678519 eV  (n_scf = 20, accepted)
ramp step   5: up U = 1.5000 eV  F+E_penalty+E_count = -72449.93766306 eV  (n_scf = 22, accepted)
ramp step   6: up U = 2.2500 eV  F+E_penalty+E_count = -72448.38103426 eV  (n_scf = 29, accepted)
ramp step   7: up U = 3.0000 eV  F+E_penalty+E_count = -72446.87832904 eV  (n_scf = 46, accepted)
ramp step   8: up U = 3.7500 eV  F+E_penalty+E_count = — eV  (n_scf = 90, rejected: unconverged)
ramp step   9: up U = 3.3750 eV  F+E_penalty+E_count = -72446.14746106 eV  (n_scf = 41, accepted)
ramp step  10: up U = 3.7500 eV  F+E_penalty+E_count = -72445.43075923 eV  (n_scf = 42, accepted)
ramp step  11: up U = 4.5000 eV  F+E_penalty+E_count = — eV  (n_scf = 90, rejected: unconverged)
ramp step  12: up U = 4.1250 eV  F+E_penalty+E_count = -72444.72824294 eV  (n_scf = 45, accepted)
ramp step  13: up U = 4.5000 eV  F+E_penalty+E_count = -72444.04045851 eV  (n_scf = 49, accepted)
ramp step  14: up U = 5.2500 eV  F+E_penalty+E_count = -72442.71038746 eV  (n_scf = 37, accepted)
(the later steps, up to the full U, are left out; the next table has where the ramp ended)

The routes to the ground state at that U, polymorph S9. Each is named for its start, which the run is free to leave. The fillings tried have the nominal charge's count of electrons, or one within an electron of it. Where none of them beat the state that the search began with, an element's lowest filling is that state's
route                          E (eV)        gap (eV)  moments (μB)
lowest of all                  -72441.80676  3.357     Ni +0.00,+0.00,+1.65,+1.66,-0.00,+0.00,+1.66,+1.65
each element's lowest filling  -72441.73744  3.227     Ni +0.01,+0.01,+1.65,+1.66,+0.01,+0.01,+1.66,+1.65
Our code's search              -72441.80676  3.357     Ni +0.00,+0.00,+1.65,+1.66,-0.00,+0.00,+1.66,+1.65
U-ramping                      -72441.80676  3.357     Ni +0.00,+0.00,+1.65,+1.66,-0.00,+0.00,+1.66,+1.65

Unlike fillings after relaxation of the cell and atoms in r²SCAN+U+D4, polymorph S9. The spin orders are calculated on filling 1
state      atoms  volume (Å³ an atom)  space group  E (eV)        gap (eV)  moments (μB)
filling 1  40     13.243               P1           -72444.98887  3.297     Ni +0.02,+0.01,+1.67,+1.68,+0.02,-0.01,+1.68,+1.67
filling 2  40     13.651               P1           -72446.49996  1.997     Ni +1.68,+1.70,+1.67,+1.68,+1.67,+1.68,+1.69,+1.67

The same in HSE06+D4, polymorph S9
state      E (eV)        gap (eV)  moments (μB)
filling 2  -72330.7559   1.825     Ni +1.61,+1.63,+1.60,+1.61,+1.62,+1.61,+1.61,+1.60 Br +0.12,+0.14,+0.13,+0.12,+0.12,+0.13,+0.14,+0.12
filling 1  -72331.82976  3.431     Ni +0.02,+0.02,+1.60,+1.60,+0.02,-0.01,+1.60,+1.60 Br +0.12,+0.08,+0.08,+0.11,+0.11,+0.08,+0.08,+0.12

The primitive cell to which the supercells and wavevectors below refer, and its spins, polymorph S9
a =   3.7946  -0.0063   0.0053  (Å; length 3.795)
b =   0.1620  12.0768  -0.0565  (Å; length 12.078)
c =   0.2482   4.6693  11.5372  (Å; length 12.449)
element  fractional position   moment (μB)
Ni       0.9072 0.6389 0.9898  +1.67
Ni       0.4235 0.3712 0.4856  +1.68
Ni       0.9233 0.6391 0.4900  +1.68
Ni       0.4242 0.3754 0.9828  +1.67

Collinear spin orders in r²SCAN+U, polymorph S9: the lowest 14 of 28, each against parallel spins in its own supercell (rows of the matrix on the primitive cell)
supercell    spins     above parallel (meV a primitive cell)  gap (eV)
100/010/001  uddu      -6.782                                 3.23
100/020/001  udduduud  -5.511                                 3.25
100/011/002  udduduud  -4.519                                 3.25
100/011/002  uuuudddd  -4.503                                 3.25
100/020/001  uuuudddd  -3.494                                 3.23
100/010/002  uduuuddd  -0.943                                 3.25
100/010/002  uduududd  -0.494                                 3.20
100/011/002  uduududd  -0.452                                 3.25
100/011/002  uuuddddu  0.012                                  3.28
100/010/002  uuuddddu  0.059                                  3.29
100/010/001  uuud      2.179                                  3.32
100/010/001  uudd      3.055                                  3.30
100/020/001  uudddduu  3.202                                  3.27
100/011/002  uudddduu  4.090                                  3.28

The order that is called the lowest from here on, polymorph S9
uddu in 100/010/001

Heisenberg fit, E = −Σ J s·s′ over pairs of unit spins within 9.5 Å, polymorph S9: 28 orders, rms energy 7.474 meV, rms miss of an order that is left out 0.888 meV
pair   distance (Å)  pairs a cell  J (meV)         error (meV)
Ni–Ni  3.72–3.79     8             1.382           0.036
Ni–Ni  6.04–6.10     3             0.050           0.093
Ni–Ni  6.16–6.24     5             -0.123          0.043
Ni–Ni  6.52–6.59     4             -0.429          0.063
Ni–Ni  7.20–7.25     4             -0.211          0.231
Ni–Ni  7.32–7.39     4             not determined
Ni–Ni  7.59–7.59     4             not determined
Ni–Ni  8.03–8.04     2             -0.064          0.082
Ni–Ni  8.17–8.25     4             -0.118          0.070
Ni–Ni  8.30–8.32     2             -0.124          0.069
Ni–Ni  8.94–9.03     6             -0.106          0.032
Ni–Ni  9.04–9.10     2             not determined




Classical Monte Carlo on the fitted couplings, without anisotropy, polymorph S9. Those that aren't determined keep the damped fit's own values. The order parameter m is the root of the spins' share in their strongest wavevector, and the other columns are the largest cell's. χ is from the net moment's mean square with nothing subtracted, so in a cell with a net moment it grows with the cell
T (K)  m, 640 spins  m, 896 spins  m, 2880 spins  C (k_B a spin)  χ (μB/T a spin)  net moment / saturation  wavevector
3.52   0.886         0.890         0.893          1.01            0.0338           0.007                    0 0 0
4.68   0.855         0.853         0.853          1.21            0.0355           0.009                    0 0 0
5.79   0.798         0.816         0.817          1.20            0.0371           0.010                    0 0 0
7.68   0.734         0.742         0.740          1.14            0.0353           0.011                    0 0 0
10     0.622         0.646         0.628          1.48            0.0397           0.014                    0 0 0
12.6   0.446         0.462         0.416          1.84            0.043            0.016                    0 0 0
16.7   0.237         0.208         0.131          0.98            0.0442           0.019                    0 0.167 0
20.7   0.195         0.169         0.105          0.55            0.0384           0.019                    0.05 0 0
27.4   0.174         0.152         0.090          0.35            0.0329           0.021                    0 0.333 0.167

Peaks in that Monte Carlo, polymorph S9
spins  peak of m's variance (K)  maximum of smoothed C (K)  its height (k_B a spin)
640    12.09                     13.5                       1.68
896    11.8                      13.5                       1.75
2880   11.21                     12.6                       1.73
peak of m's variance for 8 sets of couplings drawn from the fit's errors, each cooled through half as many temperatures, 640 spins (K): 11.0, 5.09, 7.89, 14.89, 15.43, 4.34, 13.34, 5.02
their standard deviation (K): 4.63
m at the lowest temperature (0.645 K), from the smallest cell to the largest: 0.981, 0.981, 0.981
the largest cell's strongest wavevector at the 44 temperatures below the peak: 0 0 0 at 44
its highest m there: 0.981

The lowest order after its own relaxation in r²SCAN+U+D4, polymorph S9
state         atoms  volume (Å³ an atom)  space group  E (eV)      gap (eV)  moments (μB)
lowest order  40     13.243               P1           -72444.999  3.226     Ni +0.01,+0.01,+1.67,-1.68,+0.01,+0.01,-1.68,+1.67



Our DFT code, the lowest of the runs with spin–orbit coupling, polymorph S9. Fully relativistic potentials give this energy a zero of its own.
  R²SCAN+U gives a shell that isn't half full too little orbital moment, in an f shell by several times, so its orbital and total
  moments here are unreliable
Magnetization: |M| = 0.0013 μB,  M = (+0.0001, +0.0013, -0.0004) μB
E sigma→0 (E₀):  -72402.588115 eV
--- Hubbard shell moments (per corrected site; Tr N in electrons; μ in μ_B) ---
  shell 0 (Ni): Tr N=8.5301  μ_S=(-0.0089, +0.0001, -0.0048)  μ_L=(-0.0082, -0.0031, -0.0001)  μ=(-0.0171, -0.0030, -0.0049)
  shell 1 (Ni): Tr N=8.4894  μ_S=(+0.0087, +0.0003, +0.0053)  μ_L=(+0.0100, +0.0126, -0.0005)  μ=(+0.0188, +0.0129, +0.0048)
  shell 2 (Ni): Tr N=8.2467  μ_S=(+1.5363, +0.0324, +0.7924)  μ_L=(+0.0743, +0.0049, +0.0398)  μ=(+1.6106, +0.0374, +0.8321)
  shell 3 (Ni): Tr N=8.2463  μ_S=(-1.5375, -0.0324, -0.7930)  μ_L=(-0.0749, -0.0041, -0.0406)  μ=(-1.6124, -0.0365, -0.8336)
  shell 4 (Ni): Tr N=8.4849  μ_S=(+0.0116, -0.0004, +0.0052)  μ_L=(+0.0054, -0.0550, -0.0010)  μ=(+0.0170, -0.0554, +0.0043)
  (the other shells' lines are left out)



Our DFT code, high-frequency dielectric tensor by linear response in HSE06, polymorph S9, and the hybrid's share of exact exchange
  3.733   -0.007   -0.062
 -0.007    4.066   -0.007
 -0.062   -0.007    3.256
3 / trace = 3 / 11.055 = 0.271
Our DFT code warned that the k-mesh looks too coarse for this response.

On the structure relaxed in r2SCAN+EpsX+D4, polymorph S9 (40 atoms, P1, 12.901 Å³ an atom). The gaps are between the points of a coarse k-mesh, and so are upper limits
method and order                E (eV)        gap (eV)  net moment (μB)  moments (μB)
r2SCAN+EpsX+D4, lowest order    -72433.25373  5.309     0.0              Ni +0.02,+0.02,+1.65,-1.66,+0.02,+0.02,-1.66,+1.65
r2SCAN+EpsX+D4, parallel spins  -72433.244    5.308     8.0              Ni +0.02,+0.02,+1.66,+1.66,+0.02,+0.02,+1.66,+1.65
HSE06+D4, lowest order          -72332.11138  3.389     0.0              Ni +0.00,+0.01,+1.58,-1.59,+0.01,+0.00,-1.59,+1.58 Br -0.12,+0.08,-0.08,+0.11,+0.11,-0.09,+0.08,-0.12

The lowest order's own cell after that relaxation, and its moments over 0.3 μB, polymorph S9
a =   3.7812  -0.0057   0.0056  (Å; length 3.781)
b =   0.1631  11.9067  -0.0454  (Å; length 11.908)
c =   0.2491   4.6136  11.4446  (Å; length 12.342)
element  fractional position   moment (μB)
Ni       0.9078 0.6388 0.9907  +1.66
Ni       0.4236 0.3710 0.4855  -1.66
Ni       0.9235 0.6400 0.4894  -1.66
Ni       0.4252 0.3746 0.9829  +1.65
